# The study of self-trapping for S10: In4TeCl16

Its other runs
| Program | Run | Functional | Cutoff or basis | Atoms | k-mesh | Energy (eV) | Levels round the gap (eV) |
| --- | --- | --- | --- | --- | --- | --- | --- |
| VASP | supercell | pbesol | 300 eV | 84 | one point | −272.73534 | −0.324 −0.278 2.829 2.926 |
| VASP | supercell | r2scan+rvv10 | 330 eV | 84 | one point | −930.54956 | −0.105 −0.048 3.438 3.505 |
| VASP | supercell distorted for a carrier | pbesol | 300 eV | 84 | one point | −272.21177 | −0.340 0.636 2.735 2.854 |
| VASP | supercell distorted for a carrier | pbesol | 300 eV | 84 | one point | −272.21188 | −0.355 0.649 2.733 2.845 |
| VASP | supercell distorted for a carrier | pbesol | 300 eV | 84 | one point | −271.30701 | −0.280 1.104 2.801 2.904 |
| VASP | supercell distorted for a carrier | pbesol | 300 eV | 84 | one point | −271.05916 | 0.417 1.736 2.599 2.683 |
| VASP | supercell distorted for a carrier | pbesol | 300 eV | 84 | one point | −271.11338 | 0.179 1.212 2.805 2.912 |
| VASP | supercell distorted for a carrier | pbesol | 300 eV | 84 | one point | −272.21141 | −0.360 0.648 2.720 2.845 |
| VASP | supercell distorted for a carrier | r2scan+rvv10 | 330 eV | 84 | one point | −929.86057 | −0.172 1.095 3.226 3.333 |
| VASP | supercell distorted for a carrier | r2scan+rvv10 | 330 eV | 84 | one point | −928.78862 | 0.628 1.848 3.135 3.202 |
| VASP | supercell | pbesol | 300 eV | 84 | one point | −272.73410 | −0.314 −0.267 2.832 2.934 |
| VASP | supercell | pbesol | 300 eV | 84 | one point | −272.73391 | −0.326 −0.274 2.826 2.923 |
| VASP | supercell distorted for a carrier | pbesol | 300 eV | 84 | one point | −272.49981 | 0.043 0.093 2.777 2.919 |
| VASP | supercell distorted for a carrier | pbesol | 300 eV | 84 | one point | −272.47668 | −0.037 0.174 2.776 2.918 |
| VASP | supercell distorted for a carrier | r2scan+rvv10 | 330 eV | 84 | one point | −930.27408 | 0.188 0.433 3.333 3.461 |
